# Powder patterns and thermal motion: CeV3SbF20, polymorph F2

DFT here is VASP in r²SCAN+rVV10.

The nominal charges in CeV3SbF20 are Ce +3, V +4, Sb +5 and F -1.

Conventional cell of polymorph F2 at 300 K, from DFT's static cell and the learned potential's expansion by zero-point and thermal motion together
Polymorph F2's values are those of ordering F2-1 (P-1, 50 atoms) alone. It stands for 100% of the weight at 300 K, which is its own and that of any other orderings that weren't calculated and are assigned to it. It is periodic, so disorder among the sites isn't included.
| Space group | a (Å) | b | c | α (°) | β | γ |
| --- | --- | --- | --- | --- | --- | --- |
| P-1 | 6.674 | 9.986 | 11.147 | 97.4 | 89.7 | 99.5 |

Its highest X-ray peaks from 2θ = 3.1° to 70°, simulated for a wavelength of 1.5406 Å and lines 0.12° wide, each given by the reflection that adds the most at its top, and how far the learned potential's own cell would shift that
| h k l | d (Å) | 2θ (°) | Peak's height (highest = 100) | Shift in 2θ (°) |
| --- | --- | --- | --- | --- |
| 0 1 0 | 9.767 | 9.05 | 79 | −0.01 |
| 0 0 2 | 5.526 | 16.02 | 100 | −0.07 |
| 1 −2 0 | 4.275 | 20.76 | 49 | −0.18 |
| 0 2 −2 | 3.920 | 22.66 | 73 | −0.18 |
| 1 2 −1 | 3.575 | 24.88 | 60 | −0.08 |
| 2 −1 0 | 3.287 | 27.10 | 61 | −0.33 |

Mean square displacements in F2 at 300 K, in the learned potential (Å²)
| F | V | Sb | Ce |
| --- | --- | --- | --- |
| 0.0231 | 0.0106 | 0.0136 | 0.0092 |

Limits and warnings
Texture, absorption, anomalous scattering and diffuse scattering are left out.
Each ordering is periodic, so lines that come only from its order would be weaker, broader or absent in a disordered sample.
The neutron pattern is the nuclei's alone, with no magnetic lines.
In F2 49% of the rms force at 600 K isn't harmonic, so its values at that temperature and above are rough.
No separate long-range electric term is added to the phonons, so the splitting of longitudinal from transverse optical modes is missing at Γ and rough near it.


DFT did not finish relaxing F2, so its peaks' angles, and their shifts in the learned potential's cell, are for a cell that isn't
  at DFT's minimum.